# Optical properties: Zn3BP3O12, polymorph S13

The nominal charges in Zn3BP3O12 are Zn +2, B +3, P +5 and O -2.

Optical properties of Zn3BP3O12 in polymorph S13
Structure: S13 (P1), 19 atoms
Method: independent electrons in r²SCAN+rVV10, shifted by 1.42 eV to HSE06's gap
Left out: excitons, local fields (not in the ±; a field response has them), transitions that need a phonon, spin–orbit coupling in the spectrum, bands over 29 eV up


VASP, static dielectric tensor before the shift
     E(ev)        X           Y           Z          XY          YZ          ZX
    0.000000    2.836587    2.871376    2.788407    0.021471    0.025471    0.019239

VASP, HSE06's levels at the band edges (eV)
 k-point    11 :       0.4000    0.2500    0.0000
  band No.  band energies     occupation
     62       1.5675      2.00000
     63       1.9453      2.00000
     64       9.8017      0.00000
     65      10.6299      0.00000
 k-point     1 :       0.0000    0.0000    0.0000
  band No.  band energies     occupation
     62       1.4749      2.00000
     63       1.7238      2.00000
     64       7.9629      0.00000
     65      10.2973      0.00000

Direct transitions in r²SCAN+rVV10, with oscillator strengths f along x, y, z
lowest: 4.801 eV at Γ, (O p 75% and Zn d 23%) → (Zn s 48% and O s 38%), f = 0.0008, 0.0016, 0.0197
lowest with f ≥ 0.05: 5.208 eV at Γ, (O p 82% and Zn d 15%) → (Zn s 48% and O s 38%), f = 0.0680, 0.0022, 0.0386

First and highest prominent peaks of the mean ε₂ below 16 eV
12.72 eV: 3.57, O p → O p 26% and O p → P p 9%

Colour of daylight after 10 µm (CIELAB)
after the shift: L* 100, a* 0, b* 0
with no shift: L* 100, a* 0, b* 0

Values (± is the change between k-meshes, and at least the last digit)
Gap in r²SCAN+rVV10 (eV): 4.60
Gap in HSE06 (eV): 6.02 ± 0.01
Least direct gap after the shift (eV): 6.22 ± 0.01
Mean electronic permittivity after the shift: 2.65 ± 0.01
Most that the missing bands could add to it, by the sum rule: 0.48
Mean permittivity with no shift: 2.83
Mean index at 589 nm: 1.640 ± 0.001
Birefringence at 589 nm without local fields: 0.031 ± 0.001
Abbe number: 73 ± 1
Energy at which absorption first reaches 1 per µm (eV): 6.97 ± 0.09
Absorption 0.5 eV above the least direct gap (1/µm): 0.3 ± 0.1
Exciton's radius in the hydrogen model (Å): 3.3 (under the model's least radius, 8; binding: no value)



Wall time and hardware
Rough PBE steps, only to start the orbitals (for the spectrum), in VASP at 600 eV, 19 atoms of S13 (P1), 42 k-points, 81 bands: 86 s on 16 CPU cores (AMD EPYC)
r²SCAN+rVV10, self-consistent (for the spectrum), in VASP at 600 eV, 19 atoms of S13 (P1), 42 k-points, 81 bands: 165 s on 16 CPU cores (AMD EPYC)
r²SCAN+rVV10, dielectric function at the held density (for the spectrum), in VASP at 600 eV, 19 atoms of S13 (P1), 26 k-points, 140 bands: 115 s on 16 CPU cores (AMD EPYC)
r²SCAN+rVV10, dielectric function at the held density (for the spectrum), in VASP at 600 eV, 19 atoms of S13 (P1), 62 k-points, 144 bands: 347 s on 16 CPU cores (AMD EPYC)
r²SCAN+rVV10, dipoles at single k-points at the held density (for the spectrum), in VASP at 600 eV, 19 atoms of S13 (P1), 2 k-points, 96 bands: 17 s on 16 CPU cores (AMD EPYC)
Rough PBE steps, only to start the orbitals (for HSE06's gap), in VASP at 500 eV, 19 atoms of S13 (P1), 10 k-points, 81 bands: 33 s on 16 CPU cores (AMD EPYC)
r²SCAN, self-consistent (for HSE06's gap), in VASP at 500 eV, 19 atoms of S13 (P1), 10 k-points, 81 bands: 59 s on 16 CPU cores (AMD EPYC)
r²SCAN, continued with the band edges' points (for HSE06's gap), in VASP at 500 eV, 19 atoms of S13 (P1), 11 k-points, 81 bands: 66 s on 16 CPU cores (AMD EPYC)
HSE06, self-consistent from converged r²SCAN orbitals (for HSE06's gap), in VASP at 500 eV, 19 atoms of S13 (P1), 11 k-points, 72 bands: 690 s on 16 CPU cores (AMD EPYC)
Rough PBE steps, only to start the orbitals (for the error bar of HSE06's gap), in VASP at 500 eV, 19 atoms of S13 (P1), 8 k-points, 81 bands: 15 s on 16 CPU cores (AMD EPYC)
r²SCAN, self-consistent (for the error bar of HSE06's gap), in VASP at 500 eV, 19 atoms of S13 (P1), 8 k-points, 81 bands: 28 s on 16 CPU cores (AMD EPYC)
r²SCAN, continued with the band edges' points (for the error bar of HSE06's gap), in VASP at 500 eV, 19 atoms of S13 (P1), 9 k-points, 84 bands: 34 s on 16 CPU cores (AMD EPYC)
HSE06, self-consistent from converged r²SCAN orbitals (for the error bar of HSE06's gap), in VASP at 500 eV, 19 atoms of S13 (P1), 9 k-points, 72 bands: 225 s on 16 CPU cores (AMD EPYC)

Further known sources of error: the limited number of empty bands.
